# Tests for magnetic moments: KGdAl8O14

The nominal charges in KGdAl8O14 are K +1, Gd +3, Al +3 and O -2.

Our DFT code, spin-polarised r²SCAN+U with U in eV of Gd 3.12 (matched to HSE06), polymorph S7, seeded moments: free atoms (some lines and columns)
Crystal: 24 atoms, lattice volume = 306.504 Å³
Starting moments: Σ|m| = 7 μB on 1 of 24 sites
SCF iter   1: F=-22494.185699 eV  dr2=7.03e2  M=0.281 μB ∫|m|=0.866 μB
SCF iter   2: F=-22550.556618 eV  dr2=6.54e2  M=2.349 μB ∫|m|=2.433 μB
SCF iter   8: F=-23213.291591 eV  dr2=1.83e-2  M=7.000 μB ∫|m|=7.137 μB
SCF iter  15: F=-23213.310618 eV  dr2=1.10e-6  M=7.000 μB ∫|m|=7.140 μB
SCF converged after 15 iterations
Magnetization: 7.0000 μB (71.0000 up, 64.0000 down)
Absolute magnetization: 7.1409 μB (∫|ρ↑−ρ↓|, with the PAW one-centre terms)
E sigma→0 (E₀):  -23213.310618 eV

Our DFT code, spin-polarised r²SCAN+U with U in eV of Gd 3.12 (matched to HSE06), polymorph S7, seeded moments: nominal charges (some lines and columns)
Crystal: 24 atoms, lattice volume = 306.504 Å³
Starting moments: Σ|m| = 6.65 μB on 1 of 24 sites
SCF iter   1: dr2=7.03e2  M=0.266 μB ∫|m|=0.821 μB
SCF iter   2: dr2=6.55e2  M=2.336 μB ∫|m|=2.409 μB
SCF iter   9: dr2=5.92e-3  M=7.000 μB ∫|m|=7.135 μB
SCF iter  16: F=-23213.310618 eV  dr2=1.06e-6  M=7.000 μB ∫|m|=7.140 μB
SCF converged after 16 iterations
Magnetization: 7.0000 μB (71.0000 up, 64.0000 down)
Absolute magnetization: 7.1408 μB (∫|ρ↑−ρ↓|, with the PAW one-centre terms)
E sigma→0 (E₀):  -23213.310618 eV

Our DFT code, spin-polarised r²SCAN+U with U in eV of Gd 3.12 (matched to HSE06), polymorph S7, seeded moments: last state (some lines and columns)
Crystal: 24 atoms, lattice volume = 306.504 Å³
Starting moments: Σ|m| = 6.96 μB on 1 of 24 sites
SCF iter   1: dr2=7.03e2  M=0.280 μB ∫|m|=0.861 μB
SCF iter   2: dr2=6.54e2  M=2.348 μB ∫|m|=2.432 μB
SCF iter   9: dr2=5.82e-3  M=7.000 μB ∫|m|=7.136 μB
SCF iter  16: F=-23213.310619 eV  dr2=1.05e-6  M=7.000 μB ∫|m|=7.140 μB
SCF converged after 16 iterations
Magnetization: 7.0000 μB (71.0000 up, 64.0000 down)
Absolute magnetization: 7.1408 μB (∫|ρ↑−ρ↓|, with the PAW one-centre terms)
E sigma→0 (E₀):  -23213.310619 eV

Our DFT code, spin-polarised r²SCAN+U with U in eV of Gd 3.18 (matched to HSE06), polymorph F2 (state F2-1), seeded moments: free atoms (some lines and columns)
Crystal: 48 atoms, lattice volume = 527.530 Å³
Starting moments: Σ|m| = 14 μB on 2 of 48 sites
SCF iter   1: F=-45015.079924 eV  dr2=1.37e3  M=0.661 μB ∫|m|=1.589 μB
SCF iter   2: F=-45113.345932 eV  dr2=1.29e3  M=3.668 μB ∫|m|=4.159 μB
SCF iter   9: F=-46426.342796 eV  dr2=1.37e-1  M=14.000 μB ∫|m|=14.334 μB
SCF iter  17: F=-46426.465499 eV  dr2=1.66e-6  M=14.000 μB ∫|m|=14.325 μB
SCF converged after 17 iterations
Magnetization: 14.0000 μB (142.0000 up, 128.0000 down)
Absolute magnetization: 14.3264 μB (∫|ρ↑−ρ↓|, with the PAW one-centre terms)
E sigma→0 (E₀):  -46426.465499 eV

Our DFT code, spin-polarised r²SCAN+U with U in eV of Gd 3.18 (matched to HSE06), polymorph F2 (state F2-1), seeded moments: nominal charges (some lines and columns)
Crystal: 48 atoms, lattice volume = 527.530 Å³
Starting moments: Σ|m| = 13.3 μB on 2 of 48 sites
SCF iter   1: dr2=1.37e3  M=0.625 μB ∫|m|=1.507 μB
SCF iter   2: dr2=1.29e3  M=3.538 μB ∫|m|=4.015 μB
SCF iter   9: dr2=9.60e-2  M=14.000 μB ∫|m|=14.319 μB
SCF iter  17: F=-46426.465499 eV  dr2=5.64e-6  M=14.000 μB ∫|m|=14.325 μB
SCF converged after 17 iterations
Magnetization: 14.0000 μB (142.0000 up, 128.0000 down)
Absolute magnetization: 14.3263 μB (∫|ρ↑−ρ↓|, with the PAW one-centre terms)
E sigma→0 (E₀):  -46426.465499 eV

Our DFT code, spin-polarised r²SCAN+U with U in eV of Gd 3.18 (matched to HSE06), polymorph F2 (state F2-1), seeded moments: last state (some lines and columns)
Crystal: 48 atoms, lattice volume = 527.530 Å³
Starting moments: Σ|m| = 13.92 μB on 2 of 48 sites
SCF iter   1: dr2=1.37e3  M=0.658 μB ∫|m|=1.580 μB
SCF iter   2: dr2=1.29e3  M=3.659 μB ∫|m|=4.150 μB
SCF iter   9: dr2=1.06e-1  M=14.000 μB ∫|m|=14.323 μB
SCF iter  17: F=-46426.465499 eV  dr2=1.53e-6  M=14.000 μB ∫|m|=14.325 μB
SCF converged after 17 iterations
Magnetization: 14.0000 μB (142.0000 up, 128.0000 down)
Absolute magnetization: 14.3263 μB (∫|ρ↑−ρ↓|, with the PAW one-centre terms)
E sigma→0 (E₀):  -46426.465499 eV

Our DFT code, spin-polarised r²SCAN+U with U in eV of Gd 3.11 (matched to HSE06), polymorph F3 (state F3-1), seeded moments: free atoms (some lines and columns)
Crystal: 48 atoms, lattice volume = 537.294 Å³
Starting moments: Σ|m| = 14 μB on 2 of 48 sites
SCF iter   1: F=-44668.717169 eV  dr2=1.74e3  M=0.412 μB ∫|m|=1.813 μB
SCF iter   2: F=-45126.673884 eV  dr2=1.27e3  M=2.753 μB ∫|m|=3.194 μB
SCF iter   8: F=-46426.257723 eV  dr2=3.25e-2  M=14.000 μB ∫|m|=14.280 μB
SCF iter  15: F=-46426.290754 eV  dr2=3.27e-6  M=14.000 μB ∫|m|=14.284 μB
SCF converged after 15 iterations
Magnetization: 14.0000 μB (142.0000 up, 128.0000 down)
Absolute magnetization: 14.2850 μB (∫|ρ↑−ρ↓|, with the PAW one-centre terms)
E sigma→0 (E₀):  -46426.290754 eV

Our DFT code, spin-polarised r²SCAN+U with U in eV of Gd 3.11 (matched to HSE06), polymorph F3 (state F3-1), seeded moments: nominal charges (some lines and columns)
Crystal: 48 atoms, lattice volume = 537.294 Å³
Starting moments: Σ|m| = 13.3 μB on 2 of 48 sites
SCF iter   1: dr2=1.73e3  M=0.390 μB ∫|m|=1.721 μB
SCF iter   2: dr2=1.28e3  M=2.640 μB ∫|m|=3.083 μB
SCF iter   9: dr2=1.44e-2  M=14.000 μB ∫|m|=14.275 μB
SCF iter  17: F=-46426.290756 eV  dr2=1.02e-6  M=14.000 μB ∫|m|=14.284 μB
SCF converged after 17 iterations
Magnetization: 14.0000 μB (142.0000 up, 128.0000 down)
Absolute magnetization: 14.2851 μB (∫|ρ↑−ρ↓|, with the PAW one-centre terms)
E sigma→0 (E₀):  -46426.290756 eV

Our DFT code, spin-polarised r²SCAN+U with U in eV of Gd 3.11 (matched to HSE06), polymorph F3 (state F3-1), seeded moments: last state (some lines and columns)
Crystal: 48 atoms, lattice volume = 537.294 Å³
Starting moments: Σ|m| = 13.9 μB on 2 of 48 sites
SCF iter   1: dr2=1.74e3  M=0.409 μB ∫|m|=1.800 μB
SCF iter   2: dr2=1.27e3  M=2.753 μB ∫|m|=3.199 μB
SCF iter   9: dr2=1.42e-2  M=14.000 μB ∫|m|=14.278 μB
SCF iter  16: F=-46426.290755 eV  dr2=2.30e-6  M=14.000 μB ∫|m|=14.284 μB
SCF converged after 16 iterations
Magnetization: 14.0000 μB (142.0000 up, 128.0000 down)
Absolute magnetization: 14.2850 μB (∫|ρ↑−ρ↓|, with the PAW one-centre terms)
E sigma→0 (E₀):  -46426.290755 eV

Our DFT code, spin-polarised r²SCAN+U with U in eV of Gd 3.15 (matched to HSE06), polymorph S13, seeded moments: free atoms (some lines and columns)
Crystal: 48 atoms, lattice volume = 535.089 Å³
Starting moments: Σ|m| = 14 μB on 2 of 48 sites
SCF iter   1: F=-44822.418085 eV  dr2=1.58e3  M=0.147 μB ∫|m|=1.698 μB
SCF iter   2: F=-45043.204283 eV  dr2=1.36e3  M=1.557 μB ∫|m|=2.023 μB
SCF iter   9: F=-46426.119753 eV  dr2=3.29e-1  M=14.000 μB ∫|m|=14.312 μB
SCF iter  17: F=-46426.345639 eV  dr2=4.30e-6  M=14.000 μB ∫|m|=14.290 μB
SCF converged after 17 iterations
Magnetization: 14.0000 μB (142.0000 up, 128.0000 down)
Absolute magnetization: 14.2908 μB (∫|ρ↑−ρ↓|, with the PAW one-centre terms)
E sigma→0 (E₀):  -46426.345639 eV

Our DFT code, spin-polarised r²SCAN+U with U in eV of Gd 3.15 (matched to HSE06), polymorph S13, seeded moments: nominal charges (some lines and columns)
Crystal: 48 atoms, lattice volume = 535.089 Å³
Starting moments: Σ|m| = 13.3 μB on 2 of 48 sites
SCF iter   1: dr2=1.58e3  M=0.139 μB ∫|m|=1.612 μB
SCF iter   2: dr2=1.37e3  M=1.476 μB ∫|m|=1.926 μB
SCF iter  10: F=-46426.175648 eV  dr2=1.63e-1  M=14.000 μB ∫|m|=14.274 μB
SCF iter  18: F=-46426.345641 eV  dr2=7.81e-7  M=14.000 μB ∫|m|=14.290 μB
SCF converged after 18 iterations
Magnetization: 14.0000 μB (142.0000 up, 128.0000 down)
Absolute magnetization: 14.2906 μB (∫|ρ↑−ρ↓|, with the PAW one-centre terms)
E sigma→0 (E₀):  -46426.345641 eV

Our DFT code, spin-polarised r²SCAN+U with U in eV of Gd 3.15 (matched to HSE06), polymorph S13, seeded moments: last state (some lines and columns)
Crystal: 48 atoms, lattice volume = 535.089 Å³
Starting moments: Σ|m| = 13.9 μB on 2 of 48 sites
SCF iter   1: dr2=1.58e3  M=0.146 μB ∫|m|=1.686 μB
SCF iter   2: dr2=1.37e3  M=1.555 μB ∫|m|=2.023 μB
SCF iter  10: F=-46426.201085 eV  dr2=1.56e-1  M=14.000 μB ∫|m|=14.273 μB
SCF iter  18: F=-46426.345641 eV  dr2=7.68e-7  M=14.000 μB ∫|m|=14.290 μB
SCF converged after 18 iterations
Magnetization: 14.0000 μB (142.0000 up, 128.0000 down)
Absolute magnetization: 14.2906 μB (∫|ρ↑−ρ↓|, with the PAW one-centre terms)
E sigma→0 (E₀):  -46426.345641 eV

Our DFT code, spin-polarised r²SCAN+U with U in eV of Gd 3.13 (matched to HSE06), polymorph S34, seeded moments: free atoms (some lines and columns)
Crystal: 24 atoms, lattice volume = 294.021 Å³
Starting moments: Σ|m| = 7 μB on 1 of 24 sites
SCF iter   1: F=-22368.563357 eV  dr2=8.25e2  M=0.069 μB ∫|m|=0.687 μB
SCF iter   2: F=-22499.441344 eV  dr2=7.03e2  M=1.714 μB ∫|m|=1.969 μB
SCF iter  12: F=-23213.030614 eV  dr2=1.24e-2  M=7.000 μB ∫|m|=7.111 μB
SCF iter  22: F=-23213.040447 eV  dr2=9.72e-6  M=7.000 μB ∫|m|=7.108 μB
SCF converged after 22 iterations
Magnetization: 7.0000 μB (71.0000 up, 64.0000 down)
Absolute magnetization: 7.1080 μB (∫|ρ↑−ρ↓|, with the PAW one-centre terms)
E sigma→0 (E₀):  -23213.040447 eV

Our DFT code, spin-polarised r²SCAN+U with U in eV of Gd 3.13 (matched to HSE06), polymorph S34, seeded moments: nominal charges (some lines and columns)
Crystal: 24 atoms, lattice volume = 294.021 Å³
Starting moments: Σ|m| = 6.65 μB on 1 of 24 sites
SCF iter   1: dr2=8.25e2  M=0.065 μB ∫|m|=0.652 μB
SCF iter   2: dr2=7.04e2  M=1.652 μB ∫|m|=1.931 μB
SCF iter  13: F=-23213.026828 eV  dr2=1.41e-2  M=7.000 μB ∫|m|=7.111 μB
SCF iter  24: F=-23213.040450 eV  dr2=1.41e-6  M=7.000 μB ∫|m|=7.108 μB
SCF converged after 24 iterations
Magnetization: 7.0000 μB (71.0000 up, 64.0000 down)
Absolute magnetization: 7.1079 μB (∫|ρ↑−ρ↓|, with the PAW one-centre terms)
E sigma→0 (E₀):  -23213.040450 eV

Our DFT code, spin-polarised r²SCAN+U with U in eV of Gd 3.13 (matched to HSE06), polymorph S34, seeded moments: last state (some lines and columns)
Crystal: 24 atoms, lattice volume = 294.021 Å³
Starting moments: Σ|m| = 6.96 μB on 1 of 24 sites
SCF iter   1: dr2=8.25e2  M=0.068 μB ∫|m|=0.683 μB
SCF iter   2: dr2=7.03e2  M=1.707 μB ∫|m|=1.964 μB
SCF iter  13: F=-23213.031543 eV  dr2=1.28e-2  M=7.000 μB ∫|m|=7.110 μB
SCF iter  25: F=-23213.040450 eV  dr2=6.41e-7  M=7.000 μB ∫|m|=7.108 μB
SCF converged after 25 iterations
Magnetization: 7.0000 μB (71.0000 up, 64.0000 down)
Absolute magnetization: 7.1079 μB (∫|ρ↑−ρ↓|, with the PAW one-centre terms)
E sigma→0 (E₀):  -23213.040450 eV

Our DFT code, spin-polarised r²SCAN+U with U in eV of Gd 3.19 (matched to HSE06), polymorph S8, seeded moments: free atoms (some lines and columns)
Crystal: 48 atoms, lattice volume = 527.697 Å³
Starting moments: Σ|m| = 14 μB on 2 of 48 sites
SCF iter   1: F=-44685.540305 eV  dr2=1.71e3  M=0.643 μB ∫|m|=1.793 μB
SCF iter   2: F=-45134.872004 eV  dr2=1.27e3  M=4.597 μB ∫|m|=4.743 μB
SCF iter   9: F=-46426.358005 eV  dr2=1.48e-1  M=14.000 μB ∫|m|=14.331 μB
SCF iter  17: F=-46426.486001 eV  dr2=1.97e-6  M=14.000 μB ∫|m|=14.309 μB
SCF converged after 17 iterations
Magnetization: 14.0000 μB (142.0000 up, 128.0000 down)
Absolute magnetization: 14.3106 μB (∫|ρ↑−ρ↓|, with the PAW one-centre terms)
E sigma→0 (E₀):  -46426.486001 eV

Our DFT code, spin-polarised r²SCAN+U with U in eV of Gd 3.19 (matched to HSE06), polymorph S8, seeded moments: nominal charges (some lines and columns)
Crystal: 48 atoms, lattice volume = 527.697 Å³
Starting moments: Σ|m| = 13.3 μB on 2 of 48 sites
SCF iter   1: dr2=1.71e3  M=0.608 μB ∫|m|=1.701 μB
SCF iter   2: dr2=1.27e3  M=4.232 μB ∫|m|=4.389 μB
SCF iter   9: dr2=1.40e-2  M=14.000 μB ∫|m|=14.302 μB
SCF iter  16: F=-46426.486001 eV  dr2=3.16e-6  M=14.000 μB ∫|m|=14.309 μB
SCF converged after 16 iterations
Magnetization: 14.0000 μB (142.0000 up, 128.0000 down)
Absolute magnetization: 14.3105 μB (∫|ρ↑−ρ↓|, with the PAW one-centre terms)
E sigma→0 (E₀):  -46426.486001 eV

Our DFT code, spin-polarised r²SCAN+U with U in eV of Gd 3.19 (matched to HSE06), polymorph S8, seeded moments: last state (some lines and columns)
Crystal: 48 atoms, lattice volume = 527.697 Å³
Starting moments: Σ|m| = 13.92 μB on 2 of 48 sites
SCF iter   1: dr2=1.71e3  M=0.640 μB ∫|m|=1.783 μB
SCF iter   2: dr2=1.27e3  M=4.570 μB ∫|m|=4.717 μB
SCF iter  10: F=-46426.394358 eV  dr2=5.81e-2  M=14.000 μB ∫|m|=14.303 μB
SCF iter  18: F=-46426.486001 eV  dr2=5.86e-7  M=14.000 μB ∫|m|=14.309 μB
SCF converged after 18 iterations
Magnetization: 14.0000 μB (142.0000 up, 128.0000 down)
Absolute magnetization: 14.3106 μB (∫|ρ↑−ρ↓|, with the PAW one-centre terms)
E sigma→0 (E₀):  -46426.486001 eV
